# Thermal expansion and heat capacity: Mg3TeI10, polymorph S2

The nominal charges in Mg3TeI10 are Mg +2, Te +4 and I -1.

Thermal expansion and heat capacity of polymorph S2, from harmonic phonons in the learned potential
| At 300 K | Value | Error bar | The bar covers |
| --- | --- | --- | --- |
| Volume expansion, first order (10⁻⁶/K) | 82.6 | ±5.0 | supercell, mesh and strain; the two theories |
| Volume expansion, quasi-harmonic over volume (10⁻⁶/K) | 78.5 | ±4.1 | the two theories; the fit's range |
| Grüneisen parameter, αBV/Cv | 1.12 | ±0.07 | supercell, mesh and strain; the two theories |
| Cp (J/(K mol of atoms)) | 24.93 | ±0.09 | supercell, mesh and strain; the expansion's bar |
| Vibrational entropy (J/(K mol of atoms)) | 47.00 | ±0.02 | supercell, mesh and strain |
| Static bulk modulus (GPa) | 15.2 | ±0.1 | supercell, mesh and strain |
| Bulk modulus, quasi-harmonic over volume (GPa) | 13.5 | ±0.1 | the fit's range |
| Cp (J/(g K)) | 0.238 | ±0.001 | supercell, mesh and strain; the expansion's bar |
| Debye temperature of the hot limit, from the mean square frequency (K) | 229 | not calculated | nothing |

Linear expansion of S2 at 300 K, to first order (10⁻⁶/K)
| Run | Along a | Along b | Along c | Least principal value | Middle | Greatest |
| --- | --- | --- | --- | --- | --- | --- |
| Main | 23.2 | 23.9 | 34.3 | 23.2 | 24.0 | 35.4 |
| Repeated with other settings | 23.3 | 23.4 | 36.9 | 23.3 | 23.4 | 38.7 |

Against temperature
| T (K) | Volume expansion, first order (10⁻⁶/K) | Volume expansion, quasi-harmonic over volume (10⁻⁶/K) | Cp, first order (J/(g K)) | Bulk modulus, quasi-harmonic over volume (GPa) |
| --- | --- | --- | --- | --- |
| 100 | 72.7 | 69.7 | 0.193 | 14.5 |
| 200 | 80.7 | 77.3 | 0.227 | 13.9 |
| 300 | 82.6 | 78.5 | 0.238 | 13.5 |
| 400 | 83.2 | 78.2 | 0.243 | 13.1 |
| 600 | 83.8 | 75.5 | 0.250 | 12.4 |

Sources of the error bar on the first-order volume expansion of S2, added in quadrature
| Source | Arithmetic | Change (10⁻⁶/K) |
| --- | --- | --- |
| supercell, mesh and strain | 85.37 − 82.55 | 2.82 |
| the two theories | 78.48 − 82.55 | −4.07 |

Limits and warnings
No bar covers anharmonicity beyond the quasi-harmonic level or the functional's error.
With the force constants interpolated between the supercell's own wave vectors, S2 has imaginary modes down to 0.22i THz, which are left out of any sum that meets them. At q = (0, 0, 3/8) in the conventional cell's reciprocal axes, interpolation gives 0.22i THz, and a supercell that holds that wave vector gives 0.28 THz. So that mode is an artefact of the interpolation.
In S2 42% of the rms force at 600 K isn't harmonic, so its values at that temperature and above are rough.
No separate long-range electric term is added to the phonons, so the splitting of longitudinal from transverse optical modes is missing at Γ and rough near it.
Values above room temperature assume that the phase survives.

Wall time and hardware
The relaxation and the phonons at rest, under strain and at each volume, with their tests, in the learned potential, for S2 (28 atoms in the cell): 7 s on one H100 and 20 CPU cores, both shared with up to five other calculations.
